# More states and competing phases in DFT: KAsPo3

DFT here is VASP in r²SCAN+rVV10.

K2Po5, as DFT relaxed it:
C2/m; a 11.411, b 9.069, c 6.106, α 90.0, β 117.3, γ 90.0
K 4i 0.193 0.500 0.360
Po 2a 0.000 0.000 0.000
Po 8j 0.899 0.257 0.225
K has 9 Po at 3.67–3.91 Å; Po–Po contacts of 3.08–3.18 Å.

The relaxation of K2Po5 on the coarser k-mesh, printed by the script:
step   energy/eV  volume/Å³  force/(eV/Å)  pressure/GPa  cycles
   1   -314.0575    285.997        0.2197        -0.496       9
   2  -314.06564    280.309        0.2098         0.019       9
   3  -313.75836     273.01        0.9921          1.57      11
   4  -314.10425    282.571        0.1016        -0.153      11
   5  -314.11123    282.146        0.0888         0.129      11
   6  -314.11549    278.781        0.0419         0.087      10
   7  -314.11954    281.178        0.0313         -0.06      10
   8   -314.1208    280.859        0.0116         0.018      12
   9  -314.12088    280.788        0.0019         0.045      11

VASP's OSZICAR for K2Po5, on the final 6×5×5 k-mesh:
       N       E                     dE             d eps       ncg     rms          rms(c)
DAV:   1    -0.314123930652E+03   -0.31412E+03   -0.17128E+00  8032   0.186E+01    0.116E+00
DAV:   2    -0.314129122336E+03   -0.51917E-02   -0.12423E-01 11896   0.433E+00    0.620E-01
DAV:   3    -0.314130360631E+03   -0.12383E-02   -0.88502E-03  9984   0.120E+00    0.338E-01
DAV:   4    -0.314131206153E+03   -0.84552E-03   -0.20556E-03 10608   0.459E-01    0.187E-01
DAV:   5    -0.314131188739E+03    0.17414E-04   -0.39953E-04  9024   0.348E-01    0.835E-02
DAV:   6    -0.314131190841E+03   -0.21024E-05   -0.55862E-05 10216   0.805E-02    0.166E-02
DAV:   7    -0.314131194740E+03   -0.38988E-05   -0.27407E-06  4880   0.364E-02    0.937E-03
DAV:   8    -0.314131195788E+03   -0.10473E-05   -0.16811E-06  4800   0.178E-02
   1 F= -.31413120E+03 E0= -.31412941E+03  d E =-.356194E-02

KPo6, as DFT relaxed it:
C2/c; a 11.731, b 7.555, c 12.960, α 90.0, β 110.7, γ 90.0
K 4e 0.000 0.384 0.250
Po 8f 0.795 0.982 0.155
Po 8f 0.688 0.567 0.094
Po 8f 0.066 0.701 0.051
K has 12 Po at 3.75–4.23 Å; Po–Po contacts of 3.04–3.08 Å.

The relaxation of KPo6 on the coarser k-mesh, printed by the script:
step   energy/eV  volume/Å³  force/(eV/Å)  pressure/GPa  cycles
   1  -725.62393    548.148        0.0621         -0.47       9
   2  -725.55797     537.24        0.3244          0.27       9
   3  -725.56531    537.583        0.2327         0.135      12
   4  -725.63952    534.533        0.1283         0.251      11
   5  -725.62488    536.179        0.2795         0.266      11
   6  -725.55357    540.792        0.3455         0.022      10
   7  -725.64825    541.119        0.1395        -0.328      12
   8  -725.65609    537.747        0.0569         0.125      14
   9  -725.65718    536.596        0.0237          0.03      11
  10   -725.6584    536.501        0.0178          0.02      11
  11  -725.65911    537.204        0.0091         0.014      12

VASP's OSZICAR for KPo6, on the final 6×6×3 k-mesh:
       N       E                     dE             d eps       ncg     rms          rms(c)
DAV:   1    -0.725658300846E+03   -0.72566E+03   -0.43535E+00 15640   0.224E+01    0.168E+00
DAV:   2    -0.725657863739E+03    0.43711E-03   -0.32718E-01 19440   0.955E+00    0.103E+00
DAV:   3    -0.725655912818E+03    0.19509E-02   -0.56126E-02 20112   0.216E+00    0.465E-01
DAV:   4    -0.725657199713E+03   -0.12869E-02   -0.12802E-02 20568   0.164E+00    0.163E-01
DAV:   5    -0.725657429168E+03   -0.22946E-03   -0.12811E-03 21040   0.484E-01    0.161E-01
DAV:   6    -0.725657451697E+03   -0.22529E-04   -0.22895E-04 22248   0.164E-01    0.105E-01
DAV:   7    -0.725657438473E+03    0.13225E-04   -0.18654E-04 16760   0.226E-01    0.448E-02
DAV:   8    -0.725657437885E+03    0.58742E-06   -0.27897E-05 12832   0.600E-02
   1 F= -.72565744E+03 E0= -.72565013E+03  d E =-.146211E-01

K2Po3, as DFT relaxed it:
Pnma; a 16.595, b 10.350, c 4.594, α 90.0, β 90.0, γ 90.0
K 8d 0.875 0.471 0.243
Po 4c 0.984 0.250 0.709
Po 4c 0.764 0.250 0.788
Po 4c 0.624 0.250 0.232
K has 8 Po at 3.61–3.86 Å; Po–Po contacts of 3.09 Å.

The relaxation of K2Po3 on the coarser k-mesh, printed by the script:
step   energy/eV  volume/Å³  force/(eV/Å)  pressure/GPa  cycles
   1  -785.38172    818.091        0.4899        -0.561       7
   2  -785.37039    834.557        0.4398         -1.23       9
   3  -785.47445    808.393        0.3651         0.387      11
   4  -785.34208    801.914        0.8739         0.638      11
   5   -785.5654    806.998        0.2548         0.139      11
   6  -785.50835    819.054        0.3445        -0.457      11
   7  -785.59417    815.848        0.1085        -0.291      11
   8  -785.59402    815.517        0.0988        -0.215      11
   9  -785.60849    813.737        0.0824        -0.222      10
  10  -785.61739     813.01        0.0271         -0.13      10
  11  -785.61904    813.781        0.0136         -0.15      10
  12  -785.61906    815.131        0.0081        -0.259      12
  13  -785.62192    813.497        0.0145        -0.216      11
  14  -785.62453    811.917        0.0112        -0.214      12
  15  -785.61637    801.018        0.0816         0.064      10
  16   -785.6268    809.591        0.0053        -0.174      12
  17  -786.00486    809.591        0.2025        -0.247       8
  18  -785.97315    793.504        0.4608         0.332      14
  19  -786.01322    784.215        0.2941         0.184      10
  20  -785.94013    776.134        0.3719         -0.04      11
  21  -786.02641    777.628        0.3475         0.482      10
  22  -786.04927     795.82        0.1818        -0.129      11
  23  -786.07742    784.855        0.1955        -0.148      10
  24  -786.10362    790.121        0.0523        -0.025      10
  25  -786.11065    786.696        0.0585         0.026      14
  26  -786.11574    788.167        0.0118         -0.03      12
  27  -785.49562    788.167         0.314         0.057       8
  28  -785.46769    772.463         0.348         0.431      11
  29  -785.25631    792.723        1.0771         1.074      12
  30  -785.27274    807.276        1.0149         0.248      12
  31  -785.55233    803.777        0.3314        -0.474      11
  32  -785.60286    797.829        0.1285         0.182      11
  33  -785.61313    804.713        0.0983         0.037      11
  34  -785.61911    802.645        0.0883         -0.19      13
  35  -785.61106    797.414        0.1049         0.039      12
  36  -785.62961    799.207        0.0097         0.055      18
  37  -785.63009    801.029        0.0095         0.001      12
  38  -786.01898    801.029        0.2192        -0.055       8
  39  -785.98828    817.155        0.1689        -0.568      14
  40   -786.0358    782.695        0.2237         0.001      11
  41  -785.97811    760.285        0.2946         0.821      10
  42  -785.82745    797.342        0.6656        -0.213      15
  43  -786.08279    794.793        0.1645        -0.149      14
  44  -786.06829    783.098        0.1884        -0.023      11
  45  -786.11065    788.996        0.0407         0.079      11
  46  -786.11331    790.363        0.0214        -0.108      12
  47  -786.11552    788.448        0.0147        -0.036      12
  48  -786.11816    786.616        0.0305         0.049      11
  49  -786.11984    784.613        0.0304         0.127      12
  50  -786.12185    785.728        0.0137         0.095      10
  51  -786.12296    788.948        0.0082        -0.006      11

VASP's OSZICAR for K2Po3, on the final 5×3×2 k-mesh:
       N       E                     dE             d eps       ncg     rms          rms(c)
DAV:   1    -0.786092319275E+03   -0.78609E+03   -0.43191E+00  5220   0.152E+01    0.180E+00
DAV:   2    -0.786113685862E+03   -0.21367E-01   -0.27901E-01  7740   0.325E+00    0.116E+00
DAV:   3    -0.786119654008E+03   -0.59681E-02   -0.14538E-02  7185   0.792E-01    0.684E-01
DAV:   4    -0.786122822521E+03   -0.31685E-02   -0.55715E-03  6510   0.358E-01    0.417E-01
DAV:   5    -0.786122796555E+03    0.25966E-04   -0.10392E-03  6990   0.298E-01    0.202E-01
DAV:   6    -0.786122823222E+03   -0.26667E-04   -0.12227E-04  6690   0.766E-02    0.160E-02
DAV:   7    -0.786122820066E+03    0.31560E-05   -0.13037E-05  3630   0.370E-02
   1 F= -.78612282E+03 E0= -.78612282E+03  d E =-.196701E-22
